# Local structure and the atoms' vibrations: Sr2HSN, polymorph S2

The nominal charges in Sr2HSN are Sr +2, H +1, S -2 and N -3.

Local structure and the atoms' vibrations of polymorph S2: near contacts, from the learned potential's harmonic phonons
| Pair | Contacts in the primitive cell | Mean length (Å) | Static variance (Å²) | Thermal σ² at 20 K (Å²) | At 300 K | Range of lengths (Å) | Range of σ² at 300 K |
| --- | --- | --- | --- | --- | --- | --- | --- |
| H–N | 6 | 1.034 | 0.0000 | 0.0055 | 0.0055 | 1.034 to 1.034 | 0.0055 to 0.0055 |
| H–S | 12 | 3.144 | 0.0000 | 0.0217 | 0.0362 | 3.144 to 3.144 | 0.0361 to 0.0363 |
| Sr–H from 2.65 Å | 18 | 2.672 | 0.0007 | 0.0256 | 0.0328 | 2.654 to 2.709 | 0.0243 to 0.0371 |
| Sr–H from 3.00 Å | 12 | 2.998 | 0.0000 | 0.0281 | 0.0407 | 2.998 to 2.998 | 0.0407 to 0.0407 |
| Sr–H from 3.46 Å | 6 | 3.455 | 0.0000 | 0.0091 | 0.0115 | 3.455 to 3.455 | 0.0115 to 0.0115 |
| Sr–N from 2.45 Å | 6 | 2.454 | 0.0000 | 0.0042 | 0.0071 | 2.454 to 2.454 | 0.0071 to 0.0071 |
| Sr–N from 2.72 Å | 24 | 2.738 | 0.0003 | 0.0056 | 0.0121 | 2.722 to 2.754 | 0.0114 to 0.0129 |
| Sr–S | 36 | 2.982 | 0.0001 | 0.0036 | 0.0091 | 2.971 to 3.000 | 0.0087 to 0.0099 |

The atoms' vibrations in S2, where β is the reduced partition function ratio for a nominal isotope one unit heavier than the element's mean mass
| Element | Kinetic energy at 300 K (meV) | Mean force constant (N/m) | 1000 ln β per mass unit at 300 K | At 600 K |
| --- | --- | --- | --- | --- |
| H | 137.21 | 213 | 1896.18 | 764.53 |
| N | 51.53 | 274 | 32.87 | 11.03 |
| S | 42.21 | 89 | 4.01 | 1.02 |
| Sr | 40.24 | 103 | 0.64 | 0.16 |

Limits and warnings
The motion is harmonic, so the peaks are symmetric. These values have no error bar of their own. In a shaken cell the potential's harmonic forces are 1.01 times r²SCAN+rVV10's, and σ² goes as the inverse square root of that ratio when cold and as its inverse when hot.
In S2 52% of the rms force at 100 K isn't harmonic, so its values at that temperature and above are rough.
No separate long-range electric term is added to the phonons, so the splitting of longitudinal from transverse optical modes is missing at Γ and rough near it.
A shell ends at the widest gap in its distances that begins within 1.35 times the shortest. For loose contacts a small change of structure can move that end far, so their counts and means can't be compared between polymorphs. The H–S contacts stop at 3.144 Å, and the next is at 3.788 Å.
Hydrogen's ln β is rough, since it is first order in a mass that doubles.

Wall time and hardware
The phonons, the pair distributions and the neutron spectra together, in the learned potential, for S2 (30 atoms in the cell): 16 s on one H100 and 20 CPU cores, both shared with up to five other calculations.
